# Powder patterns and thermal motion: Li2Cr2AsBr5, polymorph S7

DFT here is VASP in r²SCAN+rVV10.

The nominal charges in Li2Cr2AsBr5 are Li +1, Cr +3, As -3 and Br -1.

Conventional cell of polymorph S7 at 300 K, from DFT's static cell and the learned potential's expansion by zero-point and thermal motion together
| Space group | a (Å) | b | c | α (°) | β | γ |
| --- | --- | --- | --- | --- | --- | --- |
| Pm | 7.515 | 3.673 | 18.202 | 90.0 | 97.7 | 90.0 |

Its highest X-ray peaks from 2θ = 3.1° to 70°, simulated for a wavelength of 1.5406 Å and lines 0.12° wide, each given by the reflection that adds the most at its top, and how far the learned potential's own cell would shift that
| h k l | d (Å) | 2θ (°) | Peak's height (highest = 100) | Shift in 2θ (°) |
| --- | --- | --- | --- | --- |
| 2 0 2 | 3.289 | 27.09 | 72 | 0.11 |
| 0 1 3 | 3.134 | 28.45 | 88 | 0.12 |
| 2 0 −4 | 3.082 | 28.95 | 85 | 0.07 |
| 0 0 6 | 3.006 | 29.70 | 100 | 0.08 |
| 2 1 −1 | 2.623 | 34.15 | 95 | 0.14 |
| 2 1 −7 | 1.929 | 47.08 | 58 | 0.13 |

Mean square displacements in S7 at 300 K, in the learned potential (Å²)
| Li | Cr | As | Br |
| --- | --- | --- | --- |
| 0.0367 | 0.0165 | 0.0161 | 0.0176 |

Limits and warnings
Texture, absorption, anomalous scattering and diffuse scattering are left out.
The neutron pattern is the nuclei's alone, with no magnetic lines.
In S7 41% of the rms force at 300 K isn't harmonic, so its values at that temperature and above are rough.
No separate long-range electric term is added to the phonons, so the splitting of longitudinal from transverse optical modes is missing at Γ and rough near it.
